# A search for the easiest hydrolysis for F1-1: Na5Zn3CuSi3Se3Cl18

Its self-consistent runs, the preliminary ones and those for corrections included. Energies and band edges depend on the cutoff and k-points, and different programs and functionals share no zero
| Program | Functional | Cutoff (eV) | Cell | Å³/atom | k-points | Energy (eV) | Pressure (GPa) | Largest force (eV/Å) |
| --- | --- | --- | --- | --- | --- | --- | --- | --- |
| VASP | r2scan+rvv10 (spin) | 500 | Na1Cl1 | 21.943 | 10 | −13.30872 |  | 0.0000 |
| VASP | r2scan+rvv10 | 600 | Na1Cl1 | 21.407 | 8 | −13.31157 | 0.001 | 0.0000 |
| VASP | r2scan+rvv10 | 600 | Na1Cl1 | 21.407 | 22 | −13.31333 | 0.087 | 0.0000 |
| VASP | r2scan+rvv10 (spin) | 500 | Si4Cl16 | 35.023 | 6 | −155.75667 |  | 0.0757 |
| VASP | r2scan+rvv10 | 600 | Si4Cl16 | 27.499 | 4 | −156.29109 | −0.043 | 0.0112 |
| VASP | r2scan+rvv10 | 600 | Si4Cl16 | 27.277 | 5 | −156.29468 | 0.009 | 0.0015 |
| VASP | r2scan+rvv10 | 600 | Si4Cl16 | 27.277 | 15 | −156.29579 | 0.082 | 0.0023 |
| VASP | r2scan+rvv10 (spin) | 500 | Cu6Se4 | 17.336 | 8 | −121.78538 |  | 0.0428 |
| VASP | r2scan+rvv10 (spin) | 600 | Cu6Se4 | 17.065 | 12 | −121.77537 | 0.051 | 0.0055 |
| VASP | r2scan+rvv10 | 500 | Cu6Se4 | 17.065 | 26 | −121.79115 |  | 0.0293 |
| VASP | r2scan+rvv10 (spin) | 500 | Cu6Se4 | 17.065 | 26 | −121.79847 |  | 0.0218 |
| VASP | r2scan+rvv10 (spin) | 600 | Cu6Se4 | 17.065 | 42 | −121.77270 | −0.048 | 0.0100 |
| VASP | r2scan+rvv10 (spin) | 500 | Zn1Se1 | 22.706 | 10 | −24.29481 |  | 0.0000 |
| VASP | r2scan+rvv10 | 600 | Zn1Se1 | 22.578 | 8 | −24.25036 | −0.082 | 0.0000 |
| VASP | r2scan+rvv10 | 600 | Zn1Se1 | 22.578 | 22 | −24.31067 | −0.238 | 0.0000 |
| VASP | r2scan+rvv10 (spin) | 500 | Na8Zn4Cl16 | 25.112 | 5 | −203.49900 |  | 0.0384 |
| VASP | r2scan+rvv10 | 600 | Na8Zn4Cl16 | 24.111 | 4 | −203.59006 | −0.005 | 0.0064 |
| VASP | r2scan+rvv10 | 600 | Na8Zn4Cl16 | 24.111 | 12 | −203.60371 | 0.084 | 0.0069 |
| VASP | r2scan+rvv10 | 600 | O1H2 | 650.000 | 1 | −15.06425 | −0.002 | 0.0013 |
| VASP | r2scan+rvv10 | 600 | O1H2 | 650.000 | 1 | −15.06426 | −0.002 | 0.0012 |
| VASP | r2scan+rvv10 | 600 | Cl1H1 | 975.000 | 1 | −10.09777 | −0.000 | 0.0006 |
| VASP | r2scan+rvv10 | 600 | Cl1H1 | 975.000 | 1 | −10.09772 | −0.000 | 0.0006 |
| VASP | r2scan+rvv10 (spin) | 500 | Cu4Se4 | 19.697 | 7 | −100.33970 |  | 0.0917 |
| VASP | r2scan+rvv10 | 600 | Cu4Se4 | 19.409 | 14 | −100.39428 | 0.002 | 0.0152 |
| VASP | r2scan+rvv10 (spin) | 500 | Cu4Se4 | 19.409 | 25 | −100.38199 |  | 0.0775 |
| VASP | r2scan+rvv10 | 500 | Cu4Se4 | 19.409 | 25 | −100.38199 |  | 0.0776 |
| VASP | r2scan+rvv10 | 600 | Cu4Se4 | 19.409 | 50 | −100.36423 | 0.097 | 0.0505 |
| VASP | r2scan+rvv10 (spin) | 500 | Cu2Se4 | 19.558 | 16 | −78.63233 |  | 0.0204 |
| VASP | r2scan+rvv10 | 600 | Cu2Se4 | 19.260 | 20 | −78.58261 | −0.057 | 0.0054 |
| VASP | r2scan+rvv10 (spin) | 500 | Cu2Se4 | 19.260 | 45 | −78.63601 |  | 0.0057 |
| VASP | r2scan+rvv10 | 500 | Cu2Se4 | 19.260 | 45 | −78.63601 |  | 0.0052 |
| VASP | r2scan+rvv10 | 600 | Cu2Se4 | 19.260 | 81 | −78.63575 | −0.075 | 0.0221 |
| VASP | r2scan+rvv10 (spin) | 500 | Si3O6 | 12.652 | 13 | −88.07432 |  | 0.0494 |
| VASP | r2scan+rvv10 | 600 | Si3O6 | 12.206 | 7 | −88.09408 | −0.076 | 0.0245 |
| VASP | r2scan+rvv10 | 600 | Si3O6 | 12.206 | 27 | −88.09413 | −0.070 | 0.0245 |
